# A search under pressure: Ca2Hf3Se8S24

DFT here is VASP in r²SCAN+rVV10.

S614 at 5 GPa, as DFT relaxed it:
P1; a 3.691, b 14.421, c 15.093, α 68.7, β 88.2, γ 86.2
Ca 0.742 0.876 0.480
Ca 0.602 0.394 0.340
Hf 0.154 0.556 0.526
Hf 0.154 0.179 0.217
Hf 0.132 0.121 0.579
Se 0.000 0.151 0.832
Se 0.234 0.723 0.001
Se 0.646 0.730 0.206
Se 0.247 0.875 0.162
Se 0.250 0.079 0.985
Se 0.326 0.882 0.879
Se 0.877 0.681 0.897
Se 0.688 0.960 0.954
S 0.104 0.290 0.462
S 0.086 0.531 0.366
S 0.130 0.369 0.207
S 0.212 0.929 0.590
S 0.054 0.469 0.867
S 0.287 0.720 0.545
S 0.221 0.990 0.340
S 0.232 0.297 0.777
S 0.216 0.694 0.766
S 0.628 0.197 0.332
S 0.017 0.486 0.082
S 0.693 0.420 0.565
S 0.607 0.193 0.652
S 0.307 0.601 0.230
S 0.699 0.095 0.155
S 0.903 0.819 0.682
S 0.944 0.328 0.885
S 0.976 0.897 0.287
S 0.651 0.506 0.654
S 0.378 0.467 0.979
S 0.644 0.086 0.466
S 0.575 0.688 0.435
S 0.636 0.251 0.091
S 0.637 0.037 0.701
Ca has 8 or 10 S at 2.63–3.12 Å; Hf has 8 S at 2.43–2.79 Å; Se has 1 to 5 S at 2.18–4.15 Å, counting non-bonded contacts; S–S contacts of 2.02–2.12 Å.

VASP's OSZICAR for S614 at 5 GPa, and the stress from its OUTCAR, to which the script adds a correction for the finite basis (the Pulay stress):
       N       E                     dE             d eps       ncg     rms          rms(c)
DAV:   1    -0.487579238988E+03   -0.48758E+03   -0.95632E+00  6152   0.957E+00    0.475E+01
DAV:   2    -0.487545003241E+03    0.34236E-01   -0.89358E-01  8568   0.432E+00    0.412E+01
DAV:   3    -0.487717514279E+03   -0.17251E+00   -0.87783E-01  8136   0.436E+00    0.528E+01
DAV:   4    -0.487526872540E+03    0.19064E+00   -0.47899E-01  7704   0.336E+00    0.458E+00
DAV:   5    -0.487534770551E+03   -0.78980E-02   -0.92625E-02  7800   0.778E-01    0.553E+00
DAV:   6    -0.487535400473E+03   -0.62992E-03   -0.52979E-03  7952   0.277E-01    0.227E+00
DAV:   7    -0.487534975097E+03    0.42538E-03   -0.11604E-03  7264   0.115E-01    0.237E-01
DAV:   8    -0.487534851780E+03    0.12332E-03   -0.64958E-04  7464   0.638E-02    0.961E-01
DAV:   9    -0.487534729856E+03    0.12192E-03   -0.18909E-04  7888   0.484E-02    0.599E-01
DAV:  10    -0.487534721288E+03    0.85682E-05   -0.20866E-04  7664   0.340E-02    0.276E-01
DAV:  11    -0.487534731083E+03   -0.97950E-05   -0.21477E-05  4272   0.151E-02
   1 F= -.48753473E+03 E0= -.48753473E+03  d E =-.233728E-11
  in kB      50.13826    50.23331    50.20679    -0.18224     0.28225    -0.12229
  external pressure =       50.19 kB  Pullay stress =        0.00 kB

S361 at 5 GPa, as DFT relaxed it:
P1; a 3.662, b 13.936, c 16.199, α 65.4, β 87.7, γ 89.5
Ca 0.553 0.334 0.512
Ca 0.557 0.726 0.701
Hf 0.057 0.035 0.513
Hf 0.060 0.404 0.940
Hf 0.065 0.667 0.436
Se 0.162 0.862 0.169
Se 0.215 0.712 0.022
Se 0.008 0.147 0.867
Se 0.431 0.003 0.904
Se 0.968 0.037 0.090
Se 0.975 0.546 0.260
Se 0.026 0.868 0.891
Se 0.586 0.789 0.095
S 0.072 0.706 0.579
S 0.071 0.883 0.675
S 0.038 0.590 0.811
S 0.065 0.497 0.407
S 0.099 0.336 0.113
S 0.062 0.237 0.439
S 0.819 0.183 0.731
S 0.096 0.072 0.207
S 0.966 0.284 0.302
S 0.286 0.556 0.651
S 0.748 0.652 0.892
S 0.547 0.915 0.491
S 0.572 0.812 0.379
S 0.325 0.970 0.734
S 0.576 0.377 0.837
S 0.630 0.412 0.269
S 0.424 0.204 0.162
S 0.048 0.323 0.645
S 0.602 0.069 0.389
S 0.543 0.506 0.992
S 0.540 0.537 0.542
S 0.521 0.093 0.596
S 0.550 0.265 0.974
S 0.587 0.703 0.320
Ca has 8 S at 2.69–3.05 Å; Hf has 8 S at 2.52–2.68 Å; Se has 1 to 4 S at 2.18–3.56 Å, counting non-bonded contacts; S–S contacts of 2.03–2.27 Å.

VASP's OSZICAR for S361 at 5 GPa, and the stress from its OUTCAR, to which the script adds a correction for the finite basis (the Pulay stress):
       N       E                     dE             d eps       ncg     rms          rms(c)
DAV:   1    -0.487500042300E+03   -0.48750E+03   -0.94921E+00  6088   0.934E+00    0.475E+01
DAV:   2    -0.487489014957E+03    0.11027E-01   -0.72395E-01  8728   0.366E+00    0.435E+01
DAV:   3    -0.487884088125E+03   -0.39507E+00   -0.17951E+00  8288   0.425E+00    0.107E+02
DAV:   4    -0.487468401849E+03    0.41569E+00   -0.11049E+00  7984   0.374E+00    0.332E+00
DAV:   5    -0.487484607088E+03   -0.16205E-01   -0.17300E-01  7536   0.105E+00    0.759E+00
DAV:   6    -0.487484616404E+03   -0.93162E-05   -0.82326E-03  8232   0.352E-01    0.410E+00
DAV:   7    -0.487484319786E+03    0.29662E-03   -0.10690E-03  7968   0.978E-02    0.153E+00
DAV:   8    -0.487484245720E+03    0.74067E-04   -0.28271E-04  8320   0.493E-02    0.221E-01
DAV:   9    -0.487484246252E+03   -0.53241E-06   -0.38902E-05  5032   0.179E-02
   1 F= -.48748425E+03 E0= -.48748425E+03  d E =-.870235E-14
  in kB      49.57774    49.43491    49.49881    -0.28726     0.25601    -0.19989
  external pressure =       49.50 kB  Pullay stress =        0.00 kB

S853 at 5 GPa, as DFT relaxed it:
P1; a 3.661, b 14.291, c 15.562, α 67.3, β 88.6, γ 83.2
Ca 0.672 0.819 0.446
Ca 0.420 0.396 0.366
Hf 0.858 0.494 0.561
Hf 0.922 0.356 0.077
Hf 0.028 0.053 0.566
Se 0.778 0.221 0.767
Se 0.118 0.752 0.982
Se 0.720 0.736 0.166
Se 0.037 0.890 0.119
Se 0.985 0.147 0.923
Se 0.103 0.920 0.865
Se 0.769 0.711 0.881
Se 0.475 0.021 0.908
S 0.983 0.241 0.452
S 0.864 0.535 0.381
S 0.918 0.389 0.230
S 0.110 0.875 0.556
S 0.864 0.474 0.903
S 0.357 0.566 0.644
S 0.907 0.012 0.261
S 0.960 0.370 0.741
S 0.141 0.677 0.775
S 0.262 0.195 0.353
S 0.126 0.527 0.161
S 0.412 0.373 0.561
S 0.479 0.120 0.644
S 0.582 0.681 0.313
S 0.479 0.225 0.165
S 0.829 0.768 0.659
S 0.574 0.421 0.825
S 0.170 0.870 0.314
S 0.682 0.013 0.131
S 0.361 0.500 0.047
S 0.523 0.053 0.444
S 0.255 0.645 0.499
S 0.473 0.269 0.020
S 0.571 0.961 0.682
Ca has 6 or 9 S at 2.62–3.14 Å; Hf has 8 S at 2.51–2.80 Å; Se has 1 to 5 S at 2.13–3.93 Å, counting non-bonded contacts; S–S contacts of 2.01–2.19 Å.

VASP's OSZICAR for S853 at 5 GPa, and the stress from its OUTCAR, to which the script adds a correction for the finite basis (the Pulay stress):
       N       E                     dE             d eps       ncg     rms          rms(c)
DAV:   1    -0.487342131646E+03   -0.48734E+03   -0.94582E+00  6072   0.930E+00    0.494E+01
DAV:   2    -0.487339994739E+03    0.21369E-02   -0.69499E-01  8808   0.362E+00    0.450E+01
DAV:   3    -0.487755497137E+03   -0.41550E+00   -0.19019E+00  8424   0.438E+00    0.111E+02
DAV:   4    -0.487316732187E+03    0.43876E+00   -0.12305E+00  8176   0.393E+00    0.393E+00
DAV:   5    -0.487333694847E+03   -0.16963E-01   -0.17943E-01  7576   0.108E+00    0.745E+00
DAV:   6    -0.487333641719E+03    0.53127E-04   -0.80633E-03  8264   0.358E-01    0.427E+00
DAV:   7    -0.487333285282E+03    0.35644E-03   -0.13398E-03  8176   0.108E-01    0.138E+00
DAV:   8    -0.487333233710E+03    0.51572E-04   -0.28604E-04  8184   0.490E-02    0.482E-01
DAV:   9    -0.487333229306E+03    0.44045E-05   -0.22384E-05  4176   0.164E-02
   1 F= -.48733323E+03 E0= -.48733323E+03  d E =-.375214E-58
  in kB      50.18169    50.51722    49.87959    -0.45562    -0.34384    -0.09148
  external pressure =       50.19 kB  Pullay stress =        0.00 kB

S2 at 5 GPa, as DFT relaxed it:
P1; a 7.633, b 8.182, c 13.318, α 78.9, β 89.8, γ 74.7
Ca 0.249 0.816 0.467
Ca 0.857 0.326 0.478
Hf 0.821 0.047 0.288
Hf 0.582 0.524 0.705
Hf 0.752 0.768 0.500
Se 0.020 0.549 0.085
Se 0.547 0.626 0.042
Se 0.286 0.668 0.266
Se 0.273 0.292 0.126
Se 0.087 0.635 0.918
Se 0.309 0.797 0.921
Se 0.514 0.332 0.887
Se 0.049 0.003 0.026
S 0.659 0.019 0.132
S 0.742 0.443 0.876
S 0.253 0.692 0.692
S 0.666 0.354 0.295
S 0.035 0.582 0.445
S 0.844 0.712 0.322
S 0.510 0.008 0.381
S 0.627 0.832 0.677
S 0.945 0.314 0.282
S 0.652 0.041 0.878
S 0.154 0.946 0.266
S 0.859 0.072 0.792
S 0.278 0.465 0.645
S 0.140 0.301 0.744
S 0.558 0.565 0.508
S 0.903 0.994 0.485
S 0.220 0.185 0.995
S 0.289 0.088 0.697
S 0.227 0.135 0.538
S 0.866 0.639 0.680
S 0.495 0.754 0.170
S 0.812 0.188 0.093
S 0.722 0.227 0.661
S 0.426 0.219 0.453
Ca has 7 S at 2.63–2.98 Å; Hf has 7 or 8 S at 2.40–2.73 Å; Se has 1 to 7 S at 2.15–3.91 Å, counting non-bonded contacts; S–S contacts of 2.00–2.16 Å.

VASP's OSZICAR for S2 at 5 GPa, and the stress from its OUTCAR, to which the script adds a correction for the finite basis (the Pulay stress):
       N       E                     dE             d eps       ncg     rms          rms(c)
DAV:   1    -0.487956081335E+03   -0.48796E+03   -0.47527E-05  3576   0.329E-02    0.862E-03
DAV:   2    -0.487956081969E+03   -0.63430E-06   -0.78587E-06  2752   0.219E-02    0.779E-03
DAV:   3    -0.487956082219E+03   -0.25041E-06   -0.42994E-06  2336   0.140E-02    0.778E-03
DAV:   4    -0.487956082373E+03   -0.15351E-06   -0.27545E-06  2288   0.133E-02    0.707E-03
DAV:   5    -0.487956082252E+03    0.12053E-06   -0.18414E-06  2232   0.950E-03
   1 F= -.48795608E+03 E0= -.48795608E+03  d E =-.599388E-15
  in kB      49.76977    49.22409    50.80332     0.00803     0.18549    -0.29852
  external pressure =       49.93 kB  Pullay stress =        0.00 kB

Se at 5 GPa, as DFT relaxed it:
P3221; a 3.913, b 3.913, c 5.105, α 90.0, β 90.0, γ 120.0
Se 3a 0.253 0.000 0.667
Se has 2 neighbours at 2.42 Å.

VASP's OSZICAR for Se at 5 GPa, and the stress from its OUTCAR, to which the script adds a correction for the finite basis (the Pulay stress):
       N       E                     dE             d eps       ncg     rms          rms(c)
DAV:   1    -0.423341717001E+02   -0.42334E+02   -0.25010E-01  4120   0.324E+00    0.208E-01
DAV:   2    -0.423363057124E+02   -0.21340E-02   -0.14239E-02  5048   0.599E-01    0.154E-01
DAV:   3    -0.423365464165E+02   -0.24070E-03   -0.96604E-04  4448   0.199E-01    0.269E-02
DAV:   4    -0.423365495232E+02   -0.31067E-05   -0.14020E-04  4952   0.580E-02    0.183E-02
DAV:   5    -0.423365559271E+02   -0.64039E-05   -0.18175E-05  4656   0.312E-02    0.558E-03
DAV:   6    -0.423365547328E+02    0.11943E-05   -0.21620E-06  4832   0.709E-03    0.166E-03
DAV:   7    -0.423365537638E+02    0.96905E-06   -0.15562E-07  2944   0.236E-03    0.254E-04
DAV:   8    -0.423365538272E+02   -0.63378E-07   -0.10621E-08  2520   0.599E-04
   1 F= -.42336554E+02 E0= -.42336554E+02  d E =-.118738E-13
  in kB      48.84054    48.84054    49.93098    -0.00000     0.00000    -0.00000
  external pressure =       49.20 kB  Pullay stress =        0.00 kB

HfS3 at 5 GPa, as DFT relaxed it:
P21/m; a 4.986, b 3.547, c 8.570, α 90.0, β 97.3, γ 90.0
Hf 2e 0.285 0.250 0.661
S 2e 0.876 0.250 0.154
S 2e 0.237 0.750 0.443
S 2e 0.538 0.750 0.837
Hf has 8 S at 2.55–2.65 Å; S–S contacts of 2.08 Å.

VASP's OSZICAR for HfS3 at 5 GPa, and the stress from its OUTCAR, to which the script adds a correction for the finite basis (the Pulay stress):
       N       E                     dE             d eps       ncg     rms          rms(c)
DAV:   1    -0.153054545734E+03   -0.15305E+03   -0.34137E+00  2872   0.992E+00    0.469E+01
DAV:   2    -0.153025137497E+03    0.29408E-01   -0.94180E-02  3680   0.162E+00    0.340E+01
DAV:   3    -0.153027246561E+03   -0.21091E-02   -0.76572E-02  3548   0.152E+00    0.108E+01
DAV:   4    -0.153021061230E+03    0.61853E-02   -0.20193E-02  3332   0.831E-01    0.212E+00
DAV:   5    -0.153021149227E+03   -0.87997E-04   -0.21972E-03  3456   0.189E-01    0.356E-01
DAV:   6    -0.153021096061E+03    0.53165E-04   -0.13572E-04  3476   0.641E-02    0.156E-01
DAV:   7    -0.153021102357E+03   -0.62960E-05   -0.49821E-05  3384   0.277E-02    0.119E-01
DAV:   8    -0.153021094995E+03    0.73628E-05   -0.33407E-06  1892   0.915E-03    0.967E-02
DAV:   9    -0.153021098122E+03   -0.31278E-05   -0.43211E-07  1756   0.398E-03    0.404E-03
DAV:  10    -0.153021097915E+03    0.20706E-06   -0.99212E-08  1724   0.180E-03
   1 F= -.15302110E+03 E0= -.15302110E+03  d E =-.224442E-12
  in kB      47.91369    48.08605    50.77920     0.00000     0.00000    -0.04025
  external pressure =       48.93 kB  Pullay stress =        0.00 kB

CaS2 at 5 GPa, as DFT relaxed it:
I4/mcm; a 5.774, b 5.774, c 6.929, α 90.0, β 90.0, γ 90.0
Ca 4a 0.000 0.000 0.750
S 8h 0.372 0.872 0.500
Ca has 8 S at 2.86 Å; S–S contacts of 2.08 Å.

VASP's OSZICAR for CaS2 at 5 GPa, and the stress from its OUTCAR, to which the script adds a correction for the finite basis (the Pulay stress):
       N       E                     dE             d eps       ncg     rms          rms(c)
DAV:   1    -0.642576340415E+02   -0.64258E+02   -0.14340E+00  5696   0.663E+00    0.163E+00
DAV:   2    -0.642506411096E+02    0.69929E-02   -0.81930E-02  6536   0.240E+00    0.142E+00
DAV:   3    -0.642506881955E+02   -0.47086E-04   -0.12114E-02  6304   0.557E-01    0.517E-01
DAV:   4    -0.642508836436E+02   -0.19545E-03   -0.18579E-03  5888   0.262E-01    0.277E-01
DAV:   5    -0.642508981365E+02   -0.14493E-04   -0.18017E-04  6264   0.859E-02    0.931E-02
DAV:   6    -0.642508941033E+02    0.40331E-05   -0.11032E-05  6048   0.269E-02    0.257E-02
DAV:   7    -0.642508933087E+02    0.79461E-06   -0.20715E-06  3152   0.987E-03
   1 F= -.64250893E+02 E0= -.64250893E+02  d E =-.533603E-12
  in kB      49.48130    49.48130    49.49114     0.00000     0.00000     0.00000
  external pressure =       49.48 kB  Pullay stress =        0.00 kB

S at 5 GPa, as DFT relaxed it:
Fddd (origin choice 1); a 9.490, b 11.848, c 23.212, α 90.0, β 90.0, γ 90.0
S 32h 0.229 0.166 0.820
S 32h 0.068 0.138 0.877
S 32h 0.159 0.082 0.951
S 32h 0.155 0.710 0.510
S–S contacts of 2.03–2.05 Å.

VASP's OSZICAR for S at 5 GPa, and the stress from its OUTCAR, to which the script adds a correction for the finite basis (the Pulay stress):
       N       E                     dE             d eps       ncg     rms          rms(c)
DAV:   1    -0.248665914091E+03   -0.24867E+03   -0.58788E+00  6690   0.746E+00    0.435E+00
DAV:   2    -0.248655340032E+03    0.10574E-01   -0.14279E-01  7688   0.115E+00    0.287E+00
DAV:   3    -0.248657341892E+03   -0.20019E-02   -0.60525E-02  7330   0.618E-01    0.249E-01
DAV:   4    -0.248656407363E+03    0.93453E-03   -0.11285E-02  6904   0.262E-01    0.161E-01
DAV:   5    -0.248656422668E+03   -0.15306E-04   -0.83952E-04  8266   0.682E-02    0.989E-02
DAV:   6    -0.248656426837E+03   -0.41690E-05   -0.73617E-05  7360   0.255E-02
   1 F= -.24865643E+03 E0= -.24865643E+03  d E =-.160135E-10
  in kB      49.90672    50.23091    49.01137     0.00000     0.00000    -0.00000
  external pressure =       49.72 kB  Pullay stress =        0.00 kB
